# Local structure and the atoms' vibrations: Mn5Co3F26, polymorph S61

The nominal charges in Mn5Co3F26 are Mn +4, Co +2 and F -1.

Local structure and the atoms' vibrations of polymorph S61: near contacts, from the learned potential's harmonic phonons
| Pair | Contacts in the primitive cell | Mean length (Å) | Static variance (Å²) | Thermal σ² at 20 K (Å²) | At 300 K | Range of lengths (Å) | Range of σ² at 300 K |
| --- | --- | --- | --- | --- | --- | --- | --- |
| Mn–F | 30 | 1.836 | 0.0083 | 0.0022 | 0.0028 | 1.694 to 2.083 | 0.0017 to 0.0059 |
| Co–F | 18 | 1.981 | 0.0040 | 0.0030 | 0.0049 | 1.807 to 2.038 | 0.0026 to 0.0062 |

The atoms' vibrations in S61, where β is the reduced partition function ratio for a nominal isotope one unit heavier than the element's mean mass
| Element | Kinetic energy at 300 K (meV) | Mean force constant (N/m) | 1000 ln β per mass unit at 300 K | At 600 K |
| --- | --- | --- | --- | --- |
| F | 48.29 | 158 | 18.40 | 4.94 |
| Mn | 50.91 | 594 | 8.39 | 2.28 |
| Co | 43.64 | 239 | 3.14 | 0.82 |

Limits and warnings
The motion is harmonic, so the peaks are symmetric. These values have no error bar of their own.
The potential has no spins, so magnetic order, its heat capacity and its coupling to the lattice are left out.
No separate long-range electric term is added to the phonons, so the splitting of longitudinal from transverse optical modes is missing at Γ and rough near it.

Wall time and hardware
The phonons, the pair distributions and the neutron spectra together, in the learned potential, for S61 (34 atoms in the cell): 24 s on one H100 and 20 CPU cores, both shared with up to five other calculations.
